# Phonons of F3-1 in DFT: DyZnBi2Cl11

Calculated with VASP (r²SCAN+rVV10) and phonopy.

## The displacements

| Run | Atom | Displacement (Å) | Energy above the undisplaced cell (meV) | Restoring force over displacement (eV/Å²) | Electronic steps |
| --- | --- | --- | --- | --- | --- |
| 1 | Cl 1 | 0.0066 −0.0189 0.0001 | 0.70 | 3.538 | 11 |
| 2 | Cl 1 | −0.0200 −0.0001 0.0000 | 1.07 | 5.344 | 10 |
| 3 | Cl 1 | −0.0020 −0.0049 −0.0193 | 0.45 | 1.515 | 11 |
| 4 | Cl 3 | 0.0066 −0.0189 0.0001 | 0.99 | 4.422 | 11 |
| 5 | Cl 3 | −0.0200 −0.0001 0.0000 | 1.60 | 6.337 | 11 |
| 6 | Cl 3 | −0.0020 −0.0049 −0.0193 | 0.35 | 1.767 | 12 |
| 7 | Cl 5 | 0.0066 −0.0189 0.0001 | 0.14 | 1.208 | 11 |
| 8 | Cl 5 | −0.0200 −0.0001 0.0000 | 0.86 | 2.812 | 11 |
| 9 | Cl 5 | −0.0020 −0.0049 −0.0193 | 1.16 | 7.825 | 11 |
| 10 | Cl 7 | 0.0066 −0.0189 0.0001 | 0.94 | 4.952 | 11 |
| 11 | Cl 7 | −0.0200 −0.0001 0.0000 | 0.99 | 6.195 | 11 |
| 12 | Cl 7 | −0.0020 −0.0049 −0.0193 | 0.47 | 2.590 | 12 |
| 13 | Cl 9 | 0.0066 −0.0189 0.0001 | 0.88 | 4.335 | 11 |
| 14 | Cl 9 | −0.0200 −0.0001 0.0000 | 0.51 | 3.371 | 11 |
| 15 | Cl 9 | −0.0020 −0.0049 −0.0193 | 0.98 | 6.001 | 11 |
| 16 | Cl 11 | 0.0066 −0.0189 0.0001 | 0.69 | 3.095 | 12 |
| 17 | Cl 11 | −0.0200 −0.0001 0.0000 | 0.69 | 4.430 | 11 |
| 18 | Cl 11 | −0.0020 −0.0049 −0.0193 | 1.08 | 7.004 | 11 |
| 19 | Cl 13 | 0.0066 −0.0189 0.0001 | 0.77 | 4.156 | 11 |
| 20 | Cl 13 | −0.0200 −0.0001 0.0000 | 0.81 | 4.276 | 11 |
| 21 | Cl 13 | −0.0020 −0.0049 −0.0193 | 1.13 | 5.548 | 11 |
| 22 | Cl 15 | 0.0066 −0.0189 0.0001 | 1.06 | 4.527 | 11 |
| 23 | Cl 15 | −0.0200 −0.0001 0.0000 | 0.47 | 4.217 | 11 |
| 24 | Cl 15 | −0.0020 −0.0049 −0.0193 | 1.23 | 4.541 | 11 |
| 25 | Cl 17 | 0.0066 −0.0189 0.0001 | 1.61 | 6.778 | 11 |
| 26 | Cl 17 | −0.0200 −0.0001 0.0000 | 0.71 | 2.065 | 11 |
| 27 | Cl 17 | −0.0020 −0.0049 −0.0193 | 1.47 | 4.570 | 11 |
| 28 | Cl 19 | 0.0066 −0.0189 0.0001 | 0.91 | 3.607 | 11 |
| 29 | Cl 19 | −0.0200 −0.0001 0.0000 | 0.10 | 2.477 | 11 |
| 30 | Cl 19 | −0.0020 −0.0049 −0.0193 | 0.65 | 4.272 | 11 |
| 31 | Cl 21 | 0.0066 −0.0189 0.0001 | 0.60 | 3.391 | 11 |
| 32 | Cl 21 | −0.0200 −0.0001 0.0000 | 1.17 | 4.452 | 11 |
| 33 | Cl 21 | −0.0020 −0.0049 −0.0193 | 1.16 | 5.159 | 11 |
| 34 | Cl 23 | 0.0066 −0.0189 0.0001 | 0.68 | 5.203 | 11 |
| 35 | Cl 23 | −0.0200 −0.0001 0.0000 | 1.61 | 8.062 | 11 |
| 36 | Cl 23 | −0.0020 −0.0049 −0.0193 | 0.97 | 4.385 | 11 |
| 37 | Cl 25 | 0.0066 −0.0189 0.0001 | 0.85 | 3.998 | 11 |
| 38 | Cl 25 | −0.0200 −0.0001 0.0000 | 1.49 | 5.606 | 11 |
| 39 | Cl 25 | −0.0020 −0.0049 −0.0193 | 0.71 | 2.413 | 12 |
| 40 | Cl 27 | 0.0066 −0.0189 0.0001 | 0.57 | 3.531 | 11 |
| 41 | Cl 27 | −0.0200 −0.0001 0.0000 | 1.51 | 6.400 | 10 |
| 42 | Cl 27 | −0.0020 −0.0049 −0.0193 | 0.46 | 2.071 | 11 |
| 43 | Cl 29 | 0.0066 −0.0189 0.0001 | 1.19 | 5.140 | 11 |
| 44 | Cl 29 | −0.0200 −0.0001 0.0000 | 1.02 | 6.848 | 12 |
| 45 | Cl 29 | −0.0020 −0.0049 −0.0193 | 0.61 | 2.702 | 11 |
| 46 | Cl 31 | 0.0066 −0.0189 0.0001 | 0.86 | 4.544 | 12 |
| 47 | Cl 31 | −0.0200 −0.0001 0.0000 | 0.74 | 4.787 | 11 |
| 48 | Cl 31 | −0.0020 −0.0049 −0.0193 | 0.83 | 5.363 | 11 |
| 49 | Cl 33 | 0.0066 −0.0189 0.0001 | 0.87 | 4.794 | 11 |
| 50 | Cl 33 | −0.0200 −0.0001 0.0000 | 0.58 | 2.888 | 11 |
| 51 | Cl 33 | −0.0020 −0.0049 −0.0193 | 0.64 | 3.615 | 11 |
| 52 | Cl 35 | 0.0066 −0.0189 0.0001 | 0.70 | 3.364 | 11 |
| 53 | Cl 35 | −0.0200 −0.0001 0.0000 | 0.81 | 3.591 | 11 |
| 54 | Cl 35 | −0.0020 −0.0049 −0.0193 | 1.15 | 5.925 | 11 |
| 55 | Cl 37 | 0.0066 −0.0189 0.0001 | 0.58 | 2.724 | 11 |
| 56 | Cl 37 | −0.0200 −0.0001 0.0000 | 0.91 | 4.840 | 11 |
| 57 | Cl 37 | −0.0020 −0.0049 −0.0193 | 1.50 | 8.037 | 12 |
| 58 | Cl 39 | 0.0066 −0.0189 0.0001 | 0.74 | 5.518 | 11 |
| 59 | Cl 39 | −0.0200 −0.0001 0.0000 | 1.70 | 8.448 | 12 |
| 60 | Cl 39 | −0.0020 −0.0049 −0.0193 | 1.00 | 6.186 | 11 |
| 61 | Cl 41 | 0.0066 −0.0189 0.0001 | 0.60 | 3.068 | 12 |
| 62 | Cl 41 | −0.0200 −0.0001 0.0000 | 0.52 | 3.694 | 11 |
| 63 | Cl 41 | −0.0020 −0.0049 −0.0193 | 1.05 | 4.767 | 11 |
| 64 | Cl 43 | 0.0066 −0.0189 0.0001 | 0.93 | 3.946 | 11 |
| 65 | Cl 43 | −0.0200 −0.0001 0.0000 | 0.91 | 4.156 | 11 |
| 66 | Cl 43 | −0.0020 −0.0049 −0.0193 | 0.63 | 4.155 | 11 |
| 67 | Cl 45 | 0.0066 −0.0189 0.0001 | 0.47 | 3.657 | 12 |
| 68 | Cl 45 | −0.0200 −0.0001 0.0000 | 1.31 | 6.167 | 12 |
| 69 | Cl 45 | −0.0020 −0.0049 −0.0193 | 0.11 | 1.722 | 11 |
| 70 | Cl 47 | 0.0066 −0.0189 0.0001 | 0.54 | 3.679 | 11 |
| 71 | Cl 47 | −0.0200 −0.0001 0.0000 | 1.15 | 4.932 | 11 |
| 72 | Cl 47 | −0.0020 −0.0049 −0.0193 | 0.47 | 2.485 | 12 |
| 73 | Cl 49 | 0.0066 −0.0189 0.0001 | 1.33 | 5.615 | 11 |
| 74 | Cl 49 | −0.0200 −0.0001 0.0000 | 0.69 | 3.582 | 11 |
| 75 | Cl 49 | −0.0020 −0.0049 −0.0193 | 1.14 | 4.885 | 10 |
| 76 | Cl 51 | 0.0066 −0.0189 0.0001 | 1.13 | 5.667 | 11 |
| 77 | Cl 51 | −0.0200 −0.0001 0.0000 | 1.50 | 7.092 | 11 |
| 78 | Cl 51 | −0.0020 −0.0049 −0.0193 | 0.66 | 3.137 | 11 |
| 79 | Cl 53 | 0.0066 −0.0189 0.0001 | 0.81 | 4.102 | 12 |
| 80 | Cl 53 | −0.0200 −0.0001 0.0000 | 1.05 | 5.387 | 11 |
| 81 | Cl 53 | −0.0020 −0.0049 −0.0193 | 0.92 | 4.369 | 11 |
| 82 | Cl 55 | 0.0066 −0.0189 0.0001 | 0.73 | 3.814 | 12 |
| 83 | Cl 55 | −0.0200 −0.0001 0.0000 | 0.85 | 4.032 | 12 |
| 84 | Cl 55 | −0.0020 −0.0049 −0.0193 | 0.69 | 3.896 | 11 |
| 85 | Cl 57 | 0.0066 −0.0189 0.0001 | 0.66 | 2.921 | 11 |
| 86 | Cl 57 | −0.0200 −0.0001 0.0000 | 1.06 | 4.923 | 11 |
| 87 | Cl 57 | −0.0020 −0.0049 −0.0193 | 1.20 | 6.394 | 11 |
| 88 | Cl 59 | 0.0066 −0.0189 0.0001 | 0.51 | 2.040 | 11 |
| 89 | Cl 59 | −0.0200 −0.0001 0.0000 | 0.63 | 4.556 | 11 |
| 90 | Cl 59 | −0.0020 −0.0049 −0.0193 | 1.32 | 7.247 | 11 |
| 91 | Cl 61 | 0.0066 −0.0189 0.0001 | 1.94 | 9.361 | 11 |
| 92 | Cl 61 | −0.0200 −0.0001 0.0000 | 1.61 | 7.034 | 11 |
| 93 | Cl 61 | −0.0020 −0.0049 −0.0193 | 0.34 | 1.346 | 11 |
| 94 | Cl 63 | 0.0066 −0.0189 0.0001 | 0.47 | 2.320 | 11 |
| 95 | Cl 63 | −0.0200 −0.0001 0.0000 | 1.03 | 5.134 | 11 |
| 96 | Cl 63 | −0.0020 −0.0049 −0.0193 | 1.29 | 6.008 | 11 |
| 97 | Cl 65 | 0.0066 −0.0189 0.0001 | 0.76 | 3.703 | 12 |
| 98 | Cl 65 | −0.0200 −0.0001 0.0000 | 0.76 | 4.374 | 11 |
| 99 | Cl 65 | −0.0020 −0.0049 −0.0193 | 1.37 | 6.212 | 11 |
| 100 | Zn 67 | 0.0066 −0.0189 0.0001 | 1.73 | 7.959 | 10 |
| 101 | Zn 67 | −0.0200 −0.0001 0.0000 | 1.67 | 8.154 | 11 |
| 102 | Zn 67 | −0.0020 −0.0049 −0.0193 | 1.35 | 6.574 | 11 |
| 103 | Zn 69 | 0.0066 −0.0189 0.0001 | 1.73 | 7.779 | 11 |
| 104 | Zn 69 | −0.0200 −0.0001 0.0000 | 1.58 | 8.869 | 11 |
| 105 | Zn 69 | −0.0020 −0.0049 −0.0193 | 1.34 | 6.455 | 12 |
| 106 | Zn 71 | 0.0066 −0.0189 0.0001 | 1.61 | 7.733 | 11 |
| 107 | Zn 71 | −0.0200 −0.0001 0.0000 | 2.04 | 9.894 | 11 |
| 108 | Zn 71 | −0.0020 −0.0049 −0.0193 | 1.46 | 7.668 | 12 |
| 109 | Dy 73 | 0.0066 −0.0189 0.0001 | 2.91 | 11.340 | 11 |
| 110 | Dy 73 | −0.0200 −0.0001 0.0000 | 1.40 | 7.500 | 12 |
| 111 | Dy 73 | −0.0020 −0.0049 −0.0193 | 1.38 | 6.527 | 11 |
| 112 | Dy 75 | 0.0066 −0.0189 0.0001 | 2.40 | 11.979 | 11 |
| 113 | Dy 75 | −0.0200 −0.0001 0.0000 | 1.40 | 7.648 | 11 |
| 114 | Dy 75 | −0.0020 −0.0049 −0.0193 | 1.73 | 7.898 | 11 |
| 115 | Dy 77 | 0.0066 −0.0189 0.0001 | 1.61 | 11.383 | 11 |
| 116 | Dy 77 | −0.0200 −0.0001 0.0000 | 1.87 | 7.794 | 11 |
| 117 | Dy 77 | −0.0020 −0.0049 −0.0193 | 1.31 | 6.685 | 11 |
| 118 | Bi 79 | 0.0066 −0.0189 0.0001 | 2.01 | 9.307 | 11 |
| 119 | Bi 79 | −0.0200 −0.0001 0.0000 | 0.99 | 6.375 | 12 |
| 120 | Bi 79 | −0.0020 −0.0049 −0.0193 | 0.80 | 5.496 | 12 |
| 121 | Bi 81 | 0.0066 −0.0189 0.0001 | 1.79 | 8.403 | 11 |
| 122 | Bi 81 | −0.0200 −0.0001 0.0000 | 1.35 | 7.159 | 11 |
| 123 | Bi 81 | −0.0020 −0.0049 −0.0193 | 1.98 | 10.228 | 11 |
| 124 | Bi 83 | 0.0066 −0.0189 0.0001 | 1.70 | 9.075 | 11 |
| 125 | Bi 83 | −0.0200 −0.0001 0.0000 | 1.84 | 6.983 | 11 |
| 126 | Bi 83 | −0.0020 −0.0049 −0.0193 | 1.93 | 6.753 | 11 |
| 127 | Bi 85 | 0.0066 −0.0189 0.0001 | 2.12 | 9.044 | 12 |
| 128 | Bi 85 | −0.0200 −0.0001 0.0000 | 1.25 | 7.271 | 12 |
| 129 | Bi 85 | −0.0020 −0.0049 −0.0193 | 1.54 | 7.057 | 11 |
| 130 | Bi 87 | 0.0066 −0.0189 0.0001 | 1.28 | 8.805 | 11 |
| 131 | Bi 87 | −0.0200 −0.0001 0.0000 | 1.37 | 6.727 | 11 |
| 132 | Bi 87 | −0.0020 −0.0049 −0.0193 | 1.53 | 7.701 | 11 |
| 133 | Bi 89 | 0.0066 −0.0189 0.0001 | 1.69 | 8.378 | 11 |
| 134 | Bi 89 | −0.0200 −0.0001 0.0000 | 1.36 | 6.897 | 11 |
| 135 | Bi 89 | −0.0020 −0.0049 −0.0193 | 1.42 | 5.902 | 12 |
| 136 | Cl 1 | −0.0066 0.0189 −0.0001 | 0.73 | 3.560 | 12 |
| 137 | Cl 1 | 0.0200 0.0001 −0.0000 | 1.11 | 5.574 | 11 |
| 138 | Cl 1 | 0.0020 0.0049 0.0193 | 0.16 | 1.490 | 11 |
| 139 | Cl 3 | −0.0066 0.0189 −0.0001 | 0.78 | 4.464 | 11 |
| 140 | Cl 3 | 0.0200 0.0001 −0.0000 | 0.98 | 6.625 | 11 |
| 141 | Cl 3 | 0.0020 0.0049 0.0193 | 0.34 | 1.730 | 11 |
| 142 | Cl 5 | −0.0066 0.0189 −0.0001 | 0.34 | 1.186 | 11 |
| 143 | Cl 5 | 0.0200 0.0001 −0.0000 | 0.26 | 2.808 | 12 |
| 144 | Cl 5 | 0.0020 0.0049 0.0193 | 1.88 | 7.416 | 13 |
| 145 | Cl 7 | −0.0066 0.0189 −0.0001 | 1.04 | 4.934 | 12 |
| 146 | Cl 7 | 0.0200 0.0001 −0.0000 | 1.43 | 5.914 | 11 |
| 147 | Cl 7 | 0.0020 0.0049 0.0193 | 0.57 | 2.595 | 11 |
| 148 | Cl 9 | −0.0066 0.0189 −0.0001 | 0.83 | 4.229 | 11 |
| 149 | Cl 9 | 0.0200 0.0001 −0.0000 | 0.83 | 3.352 | 11 |
| 150 | Cl 9 | 0.0020 0.0049 0.0193 | 1.39 | 5.881 | 12 |
| 151 | Cl 11 | −0.0066 0.0189 −0.0001 | 0.56 | 3.140 | 11 |
| 152 | Cl 11 | 0.0200 0.0001 −0.0000 | 1.09 | 4.393 | 11 |
| 153 | Cl 11 | 0.0020 0.0049 0.0193 | 1.65 | 6.651 | 12 |
| 154 | Cl 13 | −0.0066 0.0189 −0.0001 | 0.88 | 4.142 | 11 |
| 155 | Cl 13 | 0.0200 0.0001 −0.0000 | 0.92 | 4.354 | 11 |
| 156 | Cl 13 | 0.0020 0.0049 0.0193 | 1.14 | 5.814 | 10 |
| 157 | Cl 15 | −0.0066 0.0189 −0.0001 | 0.76 | 4.607 | 11 |
| 158 | Cl 15 | 0.0200 0.0001 −0.0000 | 1.19 | 4.118 | 11 |
| 159 | Cl 15 | 0.0020 0.0049 0.0193 | 0.62 | 4.669 | 11 |
| 160 | Cl 17 | −0.0066 0.0189 −0.0001 | 1.17 | 7.133 | 11 |
| 161 | Cl 17 | 0.0200 0.0001 −0.0000 | 0.11 | 2.028 | 11 |
| 162 | Cl 17 | 0.0020 0.0049 0.0193 | 0.41 | 4.849 | 11 |
| 163 | Cl 19 | −0.0066 0.0189 −0.0001 | 0.52 | 3.459 | 11 |
| 164 | Cl 19 | 0.0200 0.0001 −0.0000 | 0.89 | 2.494 | 11 |
| 165 | Cl 19 | 0.0020 0.0049 0.0193 | 1.04 | 4.176 | 11 |
| 166 | Cl 21 | −0.0066 0.0189 −0.0001 | 0.75 | 3.378 | 11 |
| 167 | Cl 21 | 0.0200 0.0001 −0.0000 | 0.63 | 4.525 | 11 |
| 168 | Cl 21 | 0.0020 0.0049 0.0193 | 0.92 | 5.244 | 11 |
| 169 | Cl 23 | −0.0066 0.0189 −0.0001 | 1.35 | 4.967 | 11 |
| 170 | Cl 23 | 0.0200 0.0001 −0.0000 | 1.69 | 8.463 | 11 |
| 171 | Cl 23 | 0.0020 0.0049 0.0193 | 0.82 | 4.548 | 11 |
| 172 | Cl 25 | −0.0066 0.0189 −0.0001 | 0.75 | 4.009 | 11 |
| 173 | Cl 25 | 0.0200 0.0001 −0.0000 | 0.80 | 5.835 | 11 |
| 174 | Cl 25 | 0.0020 0.0049 0.0193 | 0.26 | 2.445 | 11 |
| 175 | Cl 27 | −0.0066 0.0189 −0.0001 | 0.84 | 3.515 | 11 |
| 176 | Cl 27 | 0.0200 0.0001 −0.0000 | 1.12 | 6.768 | 12 |
| 177 | Cl 27 | 0.0020 0.0049 0.0193 | 0.38 | 2.126 | 12 |
| 178 | Cl 29 | −0.0066 0.0189 −0.0001 | 0.86 | 5.159 | 11 |
| 179 | Cl 29 | 0.0200 0.0001 −0.0000 | 1.65 | 6.525 | 11 |
| 180 | Cl 29 | 0.0020 0.0049 0.0193 | 0.47 | 2.650 | 11 |
| 181 | Cl 31 | −0.0066 0.0189 −0.0001 | 0.96 | 4.549 | 11 |
| 182 | Cl 31 | 0.0200 0.0001 −0.0000 | 1.15 | 4.687 | 11 |
| 183 | Cl 31 | 0.0020 0.0049 0.0193 | 1.31 | 5.297 | 11 |
| 184 | Cl 33 | −0.0066 0.0189 −0.0001 | 1.04 | 4.700 | 12 |
| 185 | Cl 33 | 0.0200 0.0001 −0.0000 | 0.58 | 2.901 | 11 |
| 186 | Cl 33 | 0.0020 0.0049 0.0193 | 0.78 | 3.537 | 11 |
| 187 | Cl 35 | −0.0066 0.0189 −0.0001 | 0.65 | 3.405 | 11 |
| 188 | Cl 35 | 0.0200 0.0001 −0.0000 | 0.63 | 3.624 | 11 |
| 189 | Cl 35 | 0.0020 0.0049 0.0193 | 1.21 | 5.984 | 11 |
| 190 | Cl 37 | −0.0066 0.0189 −0.0001 | 0.52 | 2.774 | 11 |
| 191 | Cl 37 | 0.0200 0.0001 −0.0000 | 1.02 | 4.823 | 11 |
| 192 | Cl 37 | 0.0020 0.0049 0.0193 | 1.67 | 7.790 | 12 |
| 193 | Cl 39 | −0.0066 0.0189 −0.0001 | 1.44 | 5.407 | 11 |
| 194 | Cl 39 | 0.0200 0.0001 −0.0000 | 1.78 | 8.943 | 11 |
| 195 | Cl 39 | 0.0020 0.0049 0.0193 | 1.41 | 5.826 | 11 |
| 196 | Cl 41 | −0.0066 0.0189 −0.0001 | 0.64 | 3.133 | 11 |
| 197 | Cl 41 | 0.0200 0.0001 −0.0000 | 0.95 | 3.631 | 11 |
| 198 | Cl 41 | 0.0020 0.0049 0.0193 | 0.81 | 4.529 | 11 |
| 199 | Cl 43 | −0.0066 0.0189 −0.0001 | 0.65 | 3.990 | 11 |
| 200 | Cl 43 | 0.0200 0.0001 −0.0000 | 0.77 | 4.248 | 11 |
| 201 | Cl 43 | 0.0020 0.0049 0.0193 | 1.01 | 4.023 | 11 |
| 202 | Cl 45 | −0.0066 0.0189 −0.0001 | 0.98 | 3.589 | 11 |
| 203 | Cl 45 | 0.0200 0.0001 −0.0000 | 1.21 | 6.492 | 11 |
| 204 | Cl 45 | 0.0020 0.0049 0.0193 | 0.58 | 1.710 | 12 |
| 205 | Cl 47 | −0.0066 0.0189 −0.0001 | 0.93 | 3.681 | 11 |
| 206 | Cl 47 | 0.0200 0.0001 −0.0000 | 0.87 | 5.176 | 12 |
| 207 | Cl 47 | 0.0020 0.0049 0.0193 | 0.54 | 2.518 | 11 |
| 208 | Cl 49 | −0.0066 0.0189 −0.0001 | 0.99 | 6.001 | 11 |
| 209 | Cl 49 | 0.0200 0.0001 −0.0000 | 0.75 | 3.561 | 12 |
| 210 | Cl 49 | 0.0020 0.0049 0.0193 | 0.83 | 4.939 | 12 |
| 211 | Cl 51 | −0.0066 0.0189 −0.0001 | 1.13 | 5.645 | 11 |
| 212 | Cl 51 | 0.0200 0.0001 −0.0000 | 1.27 | 6.789 | 11 |
| 213 | Cl 51 | 0.0020 0.0049 0.0193 | 0.59 | 3.108 | 12 |
| 214 | Cl 53 | −0.0066 0.0189 −0.0001 | 0.85 | 4.216 | 12 |
| 215 | Cl 53 | 0.0200 0.0001 −0.0000 | 1.08 | 5.253 | 11 |
| 216 | Cl 53 | 0.0020 0.0049 0.0193 | 0.83 | 4.387 | 11 |
| 217 | Cl 55 | −0.0066 0.0189 −0.0001 | 0.80 | 3.838 | 11 |
| 218 | Cl 55 | 0.0200 0.0001 −0.0000 | 0.75 | 3.915 | 11 |
| 219 | Cl 55 | 0.0020 0.0049 0.0193 | 0.85 | 3.813 | 11 |
| 220 | Cl 57 | −0.0066 0.0189 −0.0001 | 0.50 | 2.883 | 11 |
| 221 | Cl 57 | 0.0200 0.0001 −0.0000 | 0.93 | 5.024 | 11 |
| 222 | Cl 57 | 0.0020 0.0049 0.0193 | 1.34 | 6.270 | 12 |
| 223 | Cl 59 | −0.0066 0.0189 −0.0001 | 0.31 | 2.011 | 11 |
| 224 | Cl 59 | 0.0200 0.0001 −0.0000 | 1.18 | 4.478 | 11 |
| 225 | Cl 59 | 0.0020 0.0049 0.0193 | 1.53 | 7.004 | 11 |
| 226 | Cl 61 | −0.0066 0.0189 −0.0001 | 1.82 | 9.475 | 11 |
| 227 | Cl 61 | 0.0200 0.0001 −0.0000 | 1.27 | 7.328 | 11 |
| 228 | Cl 61 | 0.0020 0.0049 0.0193 | 0.19 | 1.343 | 11 |
| 229 | Cl 63 | −0.0066 0.0189 −0.0001 | 0.46 | 2.297 | 10 |
| 230 | Cl 63 | 0.0200 0.0001 −0.0000 | 1.01 | 5.060 | 11 |
| 231 | Cl 63 | 0.0020 0.0049 0.0193 | 1.13 | 6.057 | 11 |
| 232 | Cl 65 | −0.0066 0.0189 −0.0001 | 0.73 | 3.738 | 11 |
| 233 | Cl 65 | 0.0200 0.0001 −0.0000 | 1.00 | 4.405 | 11 |
| 234 | Cl 65 | 0.0020 0.0049 0.0193 | 1.12 | 6.245 | 11 |
| 235 | Zn 67 | −0.0066 0.0189 −0.0001 | 1.67 | 8.963 | 11 |
| 236 | Zn 67 | 0.0200 0.0001 −0.0000 | 1.61 | 7.514 | 12 |
| 237 | Zn 67 | 0.0020 0.0049 0.0193 | 1.60 | 7.299 | 12 |
| 238 | Zn 69 | −0.0066 0.0189 −0.0001 | 1.56 | 8.341 | 12 |
| 239 | Zn 69 | 0.0200 0.0001 −0.0000 | 1.63 | 7.564 | 11 |
| 240 | Zn 69 | 0.0020 0.0049 0.0193 | 1.59 | 8.141 | 12 |
| 241 | Zn 71 | −0.0066 0.0189 −0.0001 | 1.38 | 6.717 | 10 |
| 242 | Zn 71 | 0.0200 0.0001 −0.0000 | 1.64 | 8.810 | 11 |
| 243 | Zn 71 | 0.0020 0.0049 0.0193 | 1.70 | 7.365 | 11 |
| 244 | Dy 73 | −0.0066 0.0189 −0.0001 | 1.64 | 11.419 | 11 |
| 245 | Dy 73 | 0.0200 0.0001 −0.0000 | 1.63 | 7.640 | 12 |
| 246 | Dy 73 | 0.0020 0.0049 0.0193 | 1.22 | 6.475 | 11 |
| 247 | Dy 75 | −0.0066 0.0189 −0.0001 | 2.39 | 11.980 | 10 |
| 248 | Dy 75 | 0.0200 0.0001 −0.0000 | 1.64 | 7.595 | 11 |
| 249 | Dy 75 | 0.0020 0.0049 0.0193 | 1.44 | 8.012 | 12 |
| 250 | Dy 77 | −0.0066 0.0189 −0.0001 | 2.91 | 11.311 | 11 |
| 251 | Dy 77 | 0.0200 0.0001 −0.0000 | 1.28 | 7.951 | 11 |
| 252 | Dy 77 | 0.0020 0.0049 0.0193 | 1.35 | 6.617 | 11 |
| 253 | Bi 79 | −0.0066 0.0189 −0.0001 | 1.66 | 9.059 | 11 |
| 254 | Bi 79 | 0.0200 0.0001 −0.0000 | 1.54 | 6.272 | 11 |
| 255 | Bi 79 | 0.0020 0.0049 0.0193 | 1.33 | 5.152 | 11 |
| 256 | Bi 81 | −0.0066 0.0189 −0.0001 | 1.59 | 8.478 | 11 |
| 257 | Bi 81 | 0.0200 0.0001 −0.0000 | 1.49 | 7.019 | 11 |
| 258 | Bi 81 | 0.0020 0.0049 0.0193 | 2.22 | 10.732 | 11 |
| 259 | Bi 83 | −0.0066 0.0189 −0.0001 | 1.91 | 9.004 | 11 |
| 260 | Bi 83 | 0.0200 0.0001 −0.0000 | 1.01 | 7.206 | 11 |
| 261 | Bi 83 | 0.0020 0.0049 0.0193 | 0.86 | 7.213 | 12 |
| 262 | Bi 85 | −0.0066 0.0189 −0.0001 | 1.55 | 9.317 | 11 |
| 263 | Bi 85 | 0.0200 0.0001 −0.0000 | 1.57 | 6.910 | 10 |
| 264 | Bi 85 | 0.0020 0.0049 0.0193 | 1.27 | 7.047 | 11 |
| 265 | Bi 87 | −0.0066 0.0189 −0.0001 | 2.23 | 8.748 | 11 |
| 266 | Bi 87 | 0.0200 0.0001 −0.0000 | 1.32 | 6.705 | 11 |
| 267 | Bi 87 | 0.0020 0.0049 0.0193 | 1.61 | 7.990 | 11 |
| 268 | Bi 89 | −0.0066 0.0189 −0.0001 | 1.67 | 8.428 | 11 |
| 269 | Bi 89 | 0.0200 0.0001 −0.0000 | 1.35 | 6.600 | 11 |
| 270 | Bi 89 | 0.0020 0.0049 0.0193 | 0.91 | 5.736 | 11 |

## The run that the report quotes

```
DAV:   4    -0.146037365398E+04    0.40033E-02   -0.78397E-02  1520   0.441E+00    0.458E-01
DAV:   5    -0.146037508021E+04   -0.14262E-02   -0.18162E-02  1544   0.577E-01    0.275E-01
DAV:   6    -0.146037517182E+04   -0.91616E-04   -0.24924E-03  1720   0.623E-01    0.125E-01
DAV:   7    -0.146037527133E+04   -0.99507E-04   -0.12185E-03  1440   0.140E-01    0.387E-02
DAV:   8    -0.146037526815E+04    0.31827E-05   -0.18596E-04  1384   0.144E-01    0.245E-02
DAV:   9    -0.146037525691E+04    0.11242E-04   -0.70864E-05  1208   0.858E-02    0.694E-03
DAV:  10    -0.146037525478E+04    0.21205E-05   -0.13664E-05   792   0.375E-02
   1 F= -.14603753E+04 E0= -.14603753E+04  d E =-.121812E-49
```

```
  FREE ENERGIE OF THE ION-ELECTRON SYSTEM (eV)
  ---------------------------------------------------
  free  energy   TOTEN  =     -1460.37525478 eV

  energy  without entropy=    -1460.37525478  energy(sigma->0) =    -1460.37525478
 POSITION                                       TOTAL-FORCE (eV/Angst)
 -----------------------------------------------------------------------------------
     -8.20771    -10.60956    -13.50731        -0.000788     -0.001003      0.007582
     -1.92888    -10.57620    -13.51790        -0.000708     -0.001303      0.007648
     -1.23399     -2.80379     -5.33067         0.014819      0.011794     -0.004990
     -7.51283     -2.83715     -5.32007        -0.015298      0.017563     -0.009136
     -6.88953    -12.22691    -10.47189         0.014303     -0.000307     -0.019703
     -0.61070    -12.19355    -10.48249         0.013611     -0.000355     -0.018786
     -3.25839     -3.26816     -0.79725        -0.012377     -0.002513     -0.000433
     -9.53723     -3.30152     -0.78666        -0.010184     -0.006775      0.000175
     -4.53557     -1.70523     -3.53711         0.008916      0.044237      0.011468
    -10.81440     -1.73859     -3.52652        -0.006253     -0.000232     -0.009276
     -5.05161     -9.71637    -15.30890        -0.008770      0.000651     -0.013174
    -11.33044     -9.74973    -15.29831        -0.009010     -0.000021     -0.014590
     -1.21838     -0.70539     -2.33285        -0.004035     -0.004472     -0.000794
     -7.49721     -0.73875     -2.32226        -0.001310     -0.008079     -0.004019
     -4.54255     -2.14440     -6.78371        -0.009684      0.024069     -0.006945
    -10.82139     -2.17776     -6.77312        -0.015712      0.001641      0.015078
     -3.47213    -11.47013     -8.14188         0.015563      0.004431      0.029321
     -9.75097    -11.50349     -8.13128         0.013184      0.009225      0.023483
     -5.17277     -9.42085    -11.92625        -0.019005      0.003931     -0.008502
    -11.45160     -9.45421    -11.91565        -0.018711      0.003864     -0.008503
     -8.12059     -8.58092    -16.43523         0.012322      0.003006      0.004157
     -1.84176     -8.54756    -16.44582         0.013427      0.001208      0.004535
     -3.53190     -5.16468    -10.38705        -0.001846     -0.013097     -0.001667
     -9.81073     -5.19804    -10.37645        -0.003337     -0.012940      0.001558
     -6.29659     -6.29878     -5.14690         0.042863      0.042865      0.012781
     -0.01776     -6.26542     -5.15749         0.019298      0.007738      0.006864
     -4.36846     -3.49592    -13.59823         0.010361     -0.003696      0.002109
    -10.64729     -3.52928    -13.58764         0.010546     -0.004133      0.002174
     -1.95782     -6.96305     -0.80608        -0.016073      0.001567      0.005642
     -8.23665     -6.99641     -0.79549        -0.015993      0.003367      0.003971
     -3.20808     -5.32416     -3.51041        -0.045399      0.010416     -0.031478
     -9.48692     -5.35752     -3.49982        -0.008918     -0.005894     -0.010040
     -3.75270    -13.23762    -15.39216         0.000681     -0.004535     -0.003538
    -10.03154    -13.27097    -15.38157         0.000540     -0.004059     -0.003549
     -6.28051     -4.24509     -2.37517        -0.000780      0.015001     -0.001116
     -0.00168     -4.21173     -2.38576         0.004844      0.002995     -0.002419
     -3.48005     -5.29342     -6.74714        -0.015088      0.013860      0.007101
     -9.75888     -5.32678     -6.73655         0.002598      0.003744      0.001591
     -6.78845     -5.04328     -8.58795        -0.006302     -0.012725     -0.003916
     -0.50961     -5.00992     -8.59855        -0.002831     -0.013093     -0.002050
     -3.80882    -13.51597    -11.92043        -0.009971     -0.005043      0.008642
    -10.08765    -13.54933    -11.90984        -0.010125     -0.004514      0.008447
     -6.74838    -12.45592    -16.56415         0.003416      0.007771     -0.011370
     -0.46955    -12.42256    -16.57474         0.003228      0.008512     -0.012511
     -3.07995     -7.02201    -13.56094         0.003159     -0.012714     -0.009386
     -9.35879     -7.05536    -13.55035         0.002794     -0.012508     -0.009257
     -5.00308    -10.10544     -5.30853         0.012037     -0.023736     -0.003688
      1.27575    -10.07208     -5.31912         0.005178     -0.010467     -0.001456
     -8.18186     -8.52716    -10.28492         0.001267      0.004803     -0.000204
     -1.90302     -8.49380    -10.29551         0.001964      0.004121     -0.000236
     -7.01349    -10.60773     -0.78046         0.006534      0.001383      0.000305
     -0.73465    -10.57437     -0.79106         0.008216     -0.001224     -0.000857
     -8.27505     -9.05204     -3.45347        -0.001596     -0.002378      0.003578
     -1.99621     -9.01868     -3.46406         0.005681     -0.010518      0.005661
     -6.25202     -6.02851    -15.40230         0.002446     -0.000961     -0.006064
    -12.53085     -6.06187    -15.39171         0.002780     -0.001190     -0.005399
     -5.01931     -8.10721     -2.42597         0.004666      0.000826     -0.000808
      1.25952     -8.07385     -2.43656         0.003601      0.004570     -0.004980
     -8.14714     -8.79193     -6.71294        -0.010199      0.001110     -0.000227
     -1.86830     -8.75857     -6.72353        -0.006194     -0.007562      0.000459
     -5.06742     -8.11987     -8.40164         0.001995     -0.000847      0.000295
      1.21142     -8.08651     -8.41223         0.001578      0.002848      0.002135
     -6.43185     -6.04671    -12.01550         0.005903      0.001063     -0.002332
    -12.71068     -6.08007    -12.00490         0.006136      0.000828     -0.001898
     -2.99376     -5.02417    -16.50016        -0.005817     -0.001911      0.006832
     -9.27259     -5.05753    -16.48956        -0.005489     -0.002900      0.005712
     -3.12545     -9.28182     -8.57797        -0.003273      0.011904     -0.008533
     -9.40428     -9.31518     -8.56738        -0.000187      0.005889     -0.006997
     -7.81709     -6.26366    -10.22733        -0.005869      0.005046      0.002449
     -1.53826     -6.23030    -10.23792        -0.008238      0.006034      0.002588
     -4.69410     -5.87111     -8.58560         0.013169      0.006677      0.003263
    -10.97294     -5.90447     -8.57501         0.004821      0.005063     -0.010602
     -5.65314     -2.08377     -0.84775        -0.010062      0.025970      0.014869
    -11.93197     -2.11713     -0.83715        -0.005855      0.029817     -0.001324
     -5.07648     -3.94796     -4.84857         0.058028     -0.233701      0.017800
    -11.34872     -4.00021     -4.83792        -0.010543     -0.007420      0.009109
     -3.11523     -9.40527     -0.78874         0.011334     -0.019568      0.003196
     -9.39407     -9.43863     -0.77814         0.015418     -0.026495      0.003857
     -8.81655    -11.41831     -5.56582        -0.012728      0.005804     -0.013627
     -2.53772    -11.38496     -5.57641        -0.038206      0.069485     -0.026035
     -5.89410    -11.86206    -12.66706        -0.004070      0.004863     -0.007002
      0.38473    -11.82871    -12.67765        -0.003121      0.004377     -0.007690
     -4.28366     -5.75408     -0.44336         0.025998     -0.002511      0.013273
    -10.56249     -5.78743     -0.43277         0.020777      0.001567      0.025042
     -1.91482     -4.36998    -13.97566        -0.009100      0.011497      0.005689
     -8.19366     -4.40334    -13.96507        -0.008656      0.011922      0.005943
     -3.91376     -7.69849     -4.76923        -0.018497      0.036577      0.004296
    -10.19259     -7.73185     -4.75864         0.004961     -0.020221      0.004593
     -7.00284     -8.22365    -13.86969         0.001193     -0.000504      0.013105
     -0.72400     -8.19029    -13.88028         0.000057      0.000626      0.012731
 -----------------------------------------------------------------------------------
    total drift:                               -0.025466      0.006555      0.020308
```

## Frequencies at the wave vectors that the supercell holds, in THz

(0.500, 0.500, 0.000): 0.65 0.77 0.79 0.86 0.91 1.01 1.06 1.07 1.11 1.16 1.20 1.26 1.28 1.31 1.40 1.45 1.49 1.54 1.64 1.66 1.76 1.82 1.88 1.91 2.09 2.12 2.17 2.20 2.20 2.36 2.40 2.41 2.46 2.52 2.55 2.57 2.65 2.69 2.72 2.77 2.79 2.83 2.86 2.90 2.99 3.03 3.10 3.14 3.20 3.25 3.35 3.42 3.47 3.57 3.59 3.63 3.67 3.73 3.75 3.81 3.82 3.92 3.96 3.97 4.05 4.12 4.21 4.30 4.34 4.43 4.54 4.57 4.70 4.76 4.82 4.89 5.01 5.04 5.10 5.19 5.31 5.36 5.43 5.52 5.58 5.61 5.64 5.69 5.73 5.78 5.84 5.92 5.98 6.08 6.14 6.23 6.33 6.48 6.52 6.61 6.63 6.64 6.71 6.82 6.84 6.99 7.06 7.08 7.16 7.21 7.26 7.32 7.40 7.44 7.47 7.56 7.62 7.69 7.87 7.91 7.94 8.07 8.14 8.26 8.28 8.39 8.50 8.58 8.85 8.89 9.12 9.28 9.45 9.72 9.73

Further known sources of error: the phonons' missing dipole–dipole term.
